# A search for the first reaction for S119: Lu9Nb2Tl

Its self-consistent runs, the preliminary ones and those for corrections included. Energies and band edges depend on the program, functional, cutoff and k-points. VASP's pressures are less well converged than its energies
| Program | Functional | Cutoff (eV) | Cell | Å³/atom | k-points | Energy (eV) | Pressure (GPa) | Largest force (eV/Å) |
| --- | --- | --- | --- | --- | --- | --- | --- | --- |
| VASP | r2scan+rvv10 (spin) | 500 | Lu10Tl6 | 26.561 | 6 | −694.86463 |  | 0.2764 |
| VASP | r2scan+rvv10 | 600 | Lu10Tl6 | 26.585 | 9 | −695.00166 | −0.034 | 0.0076 |
| VASP | r2scan+rvv10 (spin) | 500 | Lu10Tl6 | 26.585 | 12 | −694.94664 |  | 0.0340 |
| VASP | r2scan+rvv10 | 500 | Lu10Tl6 | 26.585 | 12 | −694.94664 |  | 0.0346 |
| VASP | r2scan+rvv10 | 600 | Lu10Tl6 | 26.585 | 20 | −694.98921 | −0.080 | 0.0395 |
| VASP | r2scan+rvv10 (spin) | 500 | Mg4O8 | 9.434 | 8 | −85.56784 |  | 0.1088 |
| VASP | r2scan+rvv10 | 600 | Mg4O8 | 9.289 | 6 | −85.58660 | 0.085 | 0.0065 |
| VASP | r2scan+rvv10 | 600 | Mg4O8 | 9.289 | 22 | −85.58614 | 0.089 | 0.0067 |
| VASP | r2scan+rvv10 (spin) | 500 | Mg1O1 | 9.263 | 16 | −15.89598 |  | 0.0000 |
| VASP | r2scan+rvv10 | 600 | Mg1O1 | 9.173 | 16 | −15.89379 | 0.041 | 0.0000 |
| VASP | r2scan+rvv10 | 600 | Mg1O1 | 9.173 | 47 | −15.89402 | 0.042 | 0.0000 |
| VASP | r2scan+rvv10 (spin) | 500 | Mg12O12 | 9.341 | 7 | −189.66485 |  | 0.0317 |
| VASP | r2scan+rvv10 | 600 | Mg12O12 | 9.227 | 6 | −189.64492 | 0.024 | 0.0032 |
| VASP | r2scan+rvv10 | 600 | Mg12O12 | 9.227 | 14 | −189.64770 | 0.016 | 0.0028 |
| VASP | r2scan+rvv10 (spin) | 500 | Mg8O8 | 9.372 | 8 | −126.07959 |  | 0.0653 |
| VASP | r2scan+rvv10 | 600 | Mg8O8 | 9.251 | 8 | −126.07333 | 0.035 | 0.0068 |
| VASP | r2scan+rvv10 | 600 | Mg8O8 | 9.251 | 21 | −126.07379 | 0.041 | 0.0067 |
| VASP | r2scan+rvv10 (spin) | 500 | Lu4Mg2 | 26.390 | 12 | −157.53060 |  | 0.0850 |
| VASP | r2scan+rvv10 | 600 | Lu4Mg2 | 26.559 | 17 | −157.51563 | −0.013 | 0.0101 |
| VASP | r2scan+rvv10 (spin) | 500 | Lu4Mg2 | 26.559 | 40 | −157.51061 |  | 0.0591 |
| VASP | r2scan+rvv10 | 500 | Lu4Mg2 | 26.559 | 40 | −157.51061 |  | 0.0593 |
| VASP | r2scan+rvv10 | 600 | Lu4Mg2 | 26.559 | 62 | −157.50423 | −0.181 | 0.0689 |
| VASP | r2scan+rvv10 (spin) | 500 | Lu16O24 | 13.857 | 3 | −891.04934 |  | 0.0660 |
| VASP | r2scan+rvv10 | 600 | Lu16O24 | 13.928 | 3 | −891.07585 | −0.077 | 0.0140 |
| VASP | r2scan+rvv10 | 600 | Lu16O24 | 13.928 | 7 | −891.07770 | 0.131 | 0.0142 |
| VASP | r2scan+rvv10 (spin) | 500 | Lu10Tl6O2 | 23.911 | 5 | −719.42376 |  | 0.7791 |
| VASP | r2scan+rvv10 | 600 | Lu10Tl6O2 | 23.809 | 5 | −719.81151 | −0.046 | 0.0247 |
| VASP | r2scan+rvv10 (spin) | 500 | Lu10Tl6O2 | 23.809 | 12 | −719.86886 |  | 0.0112 |
| VASP | r2scan+rvv10 | 500 | Lu10Tl6O2 | 23.809 | 12 | −719.86891 |  | 0.0128 |
| VASP | r2scan+rvv10 | 600 | Lu10Tl6O2 | 23.809 | 18 | −719.89572 | −0.173 | 0.0242 |
